# A search for the first reaction for S4: CuBPbBr7

Its self-consistent runs, the preliminary ones and those for corrections included. Energies and band edges depend on the program, functional, cutoff and k-points
| Program | Functional | Cutoff (eV) | Cell | Å³/atom | k-points | Energy (eV) | Pressure (GPa) | Largest force (eV/Å) |
| --- | --- | --- | --- | --- | --- | --- | --- | --- |
| VASP | r2scan+rvv10 (spin) | 500 | B2Br6 | 32.005 | 6 | −97.48827 |  | 0.0225 |
| VASP | r2scan+rvv10 | 600 | B2Br6 | 29.882 | 6 | −97.52401 | 0.000 | 0.0007 |
| VASP | r2scan+rvv10 | 600 | B2Br6 | 29.882 | 15 | −97.52440 | 0.015 | 0.0006 |
| VASP | r2scan+rvv10 (spin) | 500 | Cu1Br2 | 26.132 | 21 | −37.89992 |  | 0.0207 |
| VASP | r2scan+rvv10 (spin) | 600 | Cu1Br2 | 25.217 | 21 | −37.93072 | −0.018 | 0.0063 |
| VASP | r2scan+rvv10 (spin) | 600 | Cu1Br2 | 25.121 | 21 | −37.93105 | 0.012 | 0.0013 |
| VASP | r2scan+rvv10 (spin) | 600 | Cu1Br2 | 25.121 | 117 | −37.93084 | 0.037 | 0.0017 |
| VASP | r2scan+rvv10 | 500 | Cu1Br2 | 25.121 | 36 | −37.80992 |  | 0.0083 |
| VASP | r2scan+rvv10 (spin) | 500 | Cu1Br2 | 25.121 | 36 | −37.93491 |  | 0.0014 |
| VASP | r2scan+rvv10 (spin) | 500 | Cu2Br4 | 25.121 | 34 | −75.84621 |  | 0.0132 |
| VASP | r2scan+rvv10 (spin) | 500 | Cu1Br2 | 25.121 | 41 | −37.93496 |  | 0.0012 |
| VASP | r2scan+rvv10 (spin) | 500 | Cu2Br4 | 25.121 | 21 | −75.87162 |  | 0.0099 |
| VASP | r2scan+rvv10 (spin) | 500 | Cu2Br4 | 25.121 | 28 | −75.88803 |  | 0.0115 |
| VASP | r2scan+rvv10 (spin) | 500 | Cu1Br2 | 25.121 | 50 | −37.93508 |  | 0.0010 |
| VASP | r2scan+rvv10 (spin) | 500 | Cu2Br4 | 25.121 | 37 | −75.85666 |  | 0.0205 |
| VASP | r2scan+rvv10 (spin) | 500 | Cu1Br2 | 25.121 | 46 | −37.93512 |  | 0.0007 |
| VASP | r2scan+rvv10 (spin) | 600 | Cu2Br4 | 25.121 | 50 | −75.88122 | −0.039 | 0.0109 |
| VASP | r2scan+rvv10 (spin) | 500 | Cu1Br2 | 26.132 | 57 | −37.90015 |  | 0.0210 |
| VASP | r2scan+rvv10 (spin) | 500 | Cu2Br4 | 26.132 | 34 | −75.85753 |  | 0.0291 |
| VASP | r2scan+rvv10 (spin) | 500 | Cu1Br2 | 26.132 | 60 | −37.90014 |  | 0.0207 |
| VASP | r2scan+rvv10 (spin) | 600 | Cu2Br4 | 24.938 | 13 | −75.88659 | −0.019 | 0.0042 |
| VASP | r2scan+rvv10 (spin) | 600 | Cu2Br4 | 24.889 | 17 | −75.88864 | 0.011 | 0.0015 |
| VASP | r2scan+rvv10 (spin) | 600 | Cu2Br4 | 24.889 | 43 | −75.88855 | 0.021 | 0.0007 |
| VASP | r2scan+rvv10 (spin) | 500 | Pb4Br8 | 31.817 | 8 | −339.42451 |  | 0.0451 |
| VASP | r2scan+rvv10 | 600 | Pb4Br8 | 30.312 | 6 | −339.47095 | 0.033 | 0.0109 |
| VASP | r2scan+rvv10 | 600 | Pb4Br8 | 30.312 | 18 | −339.50761 | −0.004 | 0.0193 |
| VASP | r2scan+rvv10 | 600 | N1H3 | 487.500 | 1 | −20.19735 | −0.005 | 0.0042 |
| VASP | r2scan+rvv10 | 600 | N1H3 | 487.500 | 1 | −20.19734 | −0.005 | 0.0042 |
| VASP | r2scan+rvv10 (spin) | 500 | H12N4 | 7.914 | 8 | −82.50638 |  | 0.1259 |
| VASP | r2scan+rvv10 | 600 | H12N4 | 7.282 | 6 | −82.60072 | −0.082 | 0.0177 |
| VASP | r2scan+rvv10 | 600 | H12N4 | 7.282 | 22 | −82.60153 | −0.387 | 0.0177 |
| VASP | r2scan+rvv10 (spin) | 500 | H12N4 | 9.545 | 6 | −82.32498 |  | 0.1513 |
| VASP | r2scan+rvv10 | 600 | H12N4 | 7.247 | 4 | −82.60042 | −0.062 | 0.0246 |
| VASP | r2scan+rvv10 | 600 | H12N4 | 7.211 | 6 | −82.60067 | −0.013 | 0.0100 |
| VASP | r2scan+rvv10 | 600 | H12N4 | 7.211 | 22 | −82.60118 | −0.214 | 0.0098 |
| VASP | r2scan+rvv10 (spin) | 500 | H12N4 | 7.139 | 16 | −82.50115 |  | 0.1268 |
| VASP | r2scan+rvv10 | 600 | H12N4 | 6.924 | 10 | −82.57303 | −0.030 | 0.0196 |
| VASP | r2scan+rvv10 | 600 | H12N4 | 6.924 | 48 | −82.57322 | −0.315 | 0.0191 |
| VASP | r2scan+rvv10 (spin) | 500 | B8H24N8Br24 | 17.999 | 4 | −566.50375 |  | 0.1728 |
| VASP | r2scan+rvv10 | 600 | B8H24N8Br24 | 16.988 | 3 | −566.82629 | 0.020 | 0.0231 |
| VASP | r2scan+rvv10 | 600 | B8H24N8Br24 | 16.988 | 10 | −566.83382 | −0.035 | 0.0229 |
